# A shear to the peak of the stress for S1: Yb2Os3S8O24

Its self-consistent runs, the preliminary ones and those for corrections included. Energies and band edges depend on the program, functional, cutoff and k-points. This build of our DFT code has its own zero of energy, so its totals and levels can't be compared with an earlier build's, and its gaps can differ too
| Program | Functional | Cutoff (eV) | Cell | Å³/atom | k-points | Energy (eV) | Pressure (GPa) | Largest force (eV/Å) |
| --- | --- | --- | --- | --- | --- | --- | --- | --- |
| Our DFT code | r2scan+rvv10 (spin) | 500 | Yb2Os3S8O24 | 13.298 | 13 | −246.26483 | 0.431 | 0.1745 |
| Our DFT code | r2scan+rvv10 (spin) | 500 | Yb2Os3S8O24 | 13.342 | 51 | −246.26238 | 0.001 | 0.0064 |
| Our DFT code | r2scan+rvv10 (spin) | 500 | Yb2Os3S8O24 | 13.342 | 106 | −246.25933 | −0.000 | 0.0231 |
| Our DFT code | r2scan+rvv10 (spin) | 500 | Yb2Os3S8O24 | 13.342 | 74 | −246.25385 | 0.016 | 0.0020 |
| Our DFT code | r2scan+rvv10 (spin) | 500 | Yb2Os3S8O24 | 13.475 | 74 | −246.23956 | −0.523 | 0.0018 |
| Our DFT code | r2scan+rvv10 (spin) | 500 | Yb2Os3S8O24 | 13.475 | 74 | −246.23910 | −0.531 | 0.0014 |
| Our DFT code | r2scan+rvv10 (spin) | 500 | Yb2Os3S8O24 | 13.475 | 74 | −246.23410 | −0.693 | 0.0015 |
| Our DFT code | r2scan+rvv10 (spin) | 500 | Yb2Os3S8O24 | 13.342 | 74 | −246.24816 | 0.090 | 0.0009 |
| Our DFT code | r2scan+rvv10 (spin) | 500 | Yb2Os3S8O24 | 13.342 | 74 | −246.24985 | −0.009 | 0.0008 |
| Our DFT code | r2scan+rvv10 (spin) | 500 | Yb2Os3S8O24 | 13.343 | 74 | −246.25428 | −0.001 | 0.0021 |
| Our DFT code | r2scan+rvv10 (spin) | 500 | Yb2Os3S8O24 | 13.345 | 74 | −246.13044 | 0.003 | 0.0012 |
| Our DFT code | r2scan+rvv10 (spin) | 500 | Yb2Os3S8O24 | 13.338 | 74 | −246.13094 | 0.006 | 0.0008 |
| Our DFT code | r2scan+rvv10 (spin) | 500 | Yb2Os3S8O24 | 13.337 | 74 | −246.13072 | 0.003 | 0.0014 |
| Our DFT code | r2scan+rvv10 (spin) | 500 | Yb2Os3S8O24 | 13.327 | 74 | −245.95031 | 0.725 | 0.0002 |
| Our DFT code | r2scan+rvv10 (spin) | 500 | Yb2Os3S8O24 | 13.435 | 74 | −245.95657 | 0.050 | 0.0022 |
| Our DFT code | r2scan+rvv10 (spin) | 500 | Yb2Os3S8O24 | 13.508 | 74 | −245.98258 | −0.285 | 0.0014 |
| Our DFT code | r2scan+rvv10 (spin) | 500 | Yb2Os3S8O24 | 13.448 | 74 | −245.98574 | 0.074 | 0.0012 |
| Our DFT code | r2scan+rvv10 (spin) | 500 | Yb2Os3S8O24 | 13.460 | 74 | −245.98606 | −0.003 | 0.0005 |
| Our DFT code | r2scan+rvv10 (spin) | 500 | Yb2Os3S8O24 | 13.340 | 74 | −246.20994 | −0.005 | 0.0022 |
| Our DFT code | r2scan+rvv10 (spin) | 500 | Yb2Os3S8O24 | 13.341 | 74 | −246.21021 | −0.000 | 0.0023 |
| Our DFT code | r2scan+rvv10 (spin) | 500 | Yb2Os3S8O24 | 13.399 | 74 | −246.06114 | 0.262 | 0.0011 |
| Our DFT code | r2scan+rvv10 (spin) | 500 | Yb2Os3S8O24 | 13.417 | 74 | −246.04472 | 0.117 | 0.0006 |
| Our DFT code | r2scan+rvv10 (spin) | 500 | Yb2Os3S8O24 | 13.453 | 74 | −246.07297 | −0.029 | 0.0010 |
| Our DFT code | r2scan+rvv10 (spin) | 500 | Yb2Os3S8O24 | 13.448 | 74 | −246.07294 | 0.004 | 0.0015 |
| Our DFT code | r2scan+rvv10 (spin) | 500 | Yb2Os3S8O24 | 13.448 | 74 | −246.07294 | −0.000 | 0.0014 |
| Our DFT code | r2scan+rvv10 (spin) | 500 | Yb2Os3S8O24 | 13.339 | 74 | −246.17443 | −0.002 | 0.0004 |
| Our DFT code | r2scan+rvv10 (spin) | 500 | Yb2Os3S8O24 | 13.340 | 74 | −246.17457 | −0.001 | 0.0011 |
| Our DFT code | r2scan+rvv10 (spin) | 500 | Yb2Os3S8O24 | 13.333 | 74 | −246.07187 | 0.372 | 0.0020 |
| Our DFT code | r2scan+rvv10 (spin) | 500 | Yb2Os3S8O24 | 13.376 | 74 | −246.08740 | 0.263 | 0.0020 |
| Our DFT code | r2scan+rvv10 (spin) | 500 | Yb2Os3S8O24 | 13.436 | 74 | −246.10074 | −0.016 | 0.0005 |
| Our DFT code | r2scan+rvv10 (spin) | 500 | Yb2Os3S8O24 | 13.435 | 74 | −246.10099 | −0.008 | 0.0017 |
| Our DFT code | r2scan+rvv10 (spin) | 500 | Yb2Os3S8O24 | 13.433 | 74 | −246.10098 | 0.001 | 0.0006 |
